# A search for the whole electrode reaction for F1-1: SrEuCdSe3O9

Its self-consistent runs, the preliminary ones and those for corrections included. Energies and band edges depend on the program, functional, cutoff and k-points
| Program | Functional | Cutoff (eV) | Cell | Å³/atom | k-points | Energy (eV) | Pressure (GPa) | Largest force (eV/Å) |
| --- | --- | --- | --- | --- | --- | --- | --- | --- |
| VASP | r2scan+rvv10 (spin) | 500 | Cd4Se4O12 | 13.596 | 10 | −228.21478 |  | 0.0965 |
| VASP | r2scan+rvv10 | 600 | Cd4Se4O12 | 13.405 | 8 | −228.22321 | 0.041 | 0.0242 |
| VASP | r2scan+rvv10 | 600 | Cd4Se4O12 | 13.405 | 20 | −228.22293 | 0.012 | 0.0241 |
| VASP | r2scan+rvv10 (spin) | 500 | Eu4Se4O12 | 14.646 | 8 | −322.65259 |  | 0.0907 |
| VASP | r2scan+rvv10 (spin) | 600 | Eu4Se4O12 | 14.347 | 12 | −322.75766 | −0.132 | 0.0106 |
| VASP | r2scan+rvv10 (spin) | 500 | Eu4Se4O12 | 14.347 | 18 | −322.68906 |  | 0.0256 |
| VASP | r2scan+rvv10 (spin) | 500 | Eu4Se4O12 | 14.347 | 18 | −322.69983 |  | 0.0247 |
| VASP | r2scan+rvv10 (spin) | 500 | Eu4Se4O12 | 14.347 | 18 | −322.69348 |  | 0.0276 |
| VASP | r2scan+rvv10 (spin) | 600 | Eu4Se4O12 | 14.347 | 42 | −322.75725 | −0.208 | 0.0087 |
| VASP | r2scan+rvv10 (spin) | 500 | Sr2Se2O6 | 15.346 | 14 | −123.10687 |  | 0.1273 |
| VASP | r2scan+rvv10 | 600 | Sr2Se2O6 | 15.009 | 11 | −123.12702 | −0.010 | 0.0089 |
| VASP | r2scan+rvv10 | 600 | Sr2Se2O6 | 15.009 | 48 | −123.12686 | −0.022 | 0.0089 |
| VASP | r2scan+rvv10 (spin) | 500 | Eu2Se2O6 | 14.699 | 14 | −161.32620 |  | 0.0882 |
| VASP | r2scan+rvv10 (spin) | 600 | Eu2Se2O6 | 14.272 | 22 | −161.38241 | 0.051 | 0.0328 |
| VASP | r2scan+rvv10 (spin) | 500 | Eu2Se2O6 | 14.272 | 32 | −161.34194 |  | 0.0313 |
| VASP | r2scan+rvv10 (spin) | 500 | Eu2Se2O6 | 14.272 | 32 | −161.35100 |  | 0.0396 |
| VASP | r2scan+rvv10 (spin) | 500 | Eu4Se4O12 | 14.272 | 20 | −322.69907 |  | 0.0684 |
| VASP | r2scan+rvv10 (spin) | 500 | Eu2Se2O6 | 14.272 | 35 | −161.34953 |  | 0.0193 |
| VASP | r2scan+rvv10 (spin) | 600 | Eu2Se2O6 | 14.272 | 105 | −161.38124 | 0.099 | 0.0125 |
| VASP | r2scan+rvv10 (spin) | 500 | Sr4Cd4Se8O24 | 16.444 | 5 | −473.91631 |  | 0.1078 |
| VASP | r2scan+rvv10 | 600 | Sr4Cd4Se8O24 | 16.000 | 4 | −473.97314 | 0.005 | 0.0200 |
| VASP | r2scan+rvv10 | 600 | Sr4Cd4Se8O24 | 16.000 | 17 | −473.97246 | −0.019 | 0.0185 |
| VASP | r2scan+rvv10 (spin) | 500 | Li3Cd1 | 17.962 | 12 | −32.53094 |  | 0.0000 |
| VASP | r2scan+rvv10 | 600 | Li3Cd1 | 18.082 | 18 | −32.56748 | 0.026 | 0.0000 |
| VASP | r2scan+rvv10 | 600 | Li3Cd1 | 18.080 | 18 | −32.56827 | 0.004 | 0.0000 |
| VASP | r2scan+rvv10 | 600 | Li3Cd1 | 18.080 | 163 | −32.55829 | −0.055 | 0.0000 |
| VASP | r2scan+rvv10 (spin) | 500 | Eu1Se1 | 28.775 | 10 | −57.78583 |  | 0.0000 |
| VASP | r2scan+rvv10 (spin) | 600 | Eu1Se1 | 27.947 | 20 | −57.80929 | −0.005 | 0.0000 |
| VASP | r2scan+rvv10 (spin) | 500 | Eu2Se2 | 27.947 | 65 | −115.53450 |  | 0.0000 |
| VASP | r2scan+rvv10 (spin) | 500 | Eu1Se1 | 27.947 | 45 | −57.79274 |  | 0.0000 |
| VASP | r2scan+rvv10 (spin) | 500 | Eu1Se1 | 27.947 | 35 | −57.79298 |  | 0.0000 |
| VASP | r2scan+rvv10 (spin) | 500 | Eu2Se2 | 27.947 | 60 | −115.53504 |  | 0.0000 |
| VASP | r2scan+rvv10 (spin) | 500 | Eu4Se4 | 27.947 | 34 | −231.05063 |  | 0.0000 |
| VASP | r2scan+rvv10 (spin) | 600 | Eu1Se1 | 27.947 | 73 | −57.80965 | −0.064 | 0.0000 |
| VASP | r2scan+rvv10 (spin) | 500 | Li2O1 | 7.961 | 16 | −19.90133 |  | 0.0000 |
| VASP | r2scan+rvv10 | 600 | Li2O1 | 7.968 | 10 | −19.90801 | 0.002 | 0.0000 |
| VASP | r2scan+rvv10 | 600 | Li2O1 | 7.968 | 35 | −19.90823 | 0.003 | 0.0000 |
| VASP | r2scan+rvv10 (spin) | 500 | Li2Se1 | 17.959 | 10 | −26.54861 |  | 0.0000 |
| VASP | r2scan+rvv10 | 600 | Li2Se1 | 17.710 | 8 | −26.54874 | −0.004 | 0.0000 |
| VASP | r2scan+rvv10 | 600 | Li2Se1 | 17.710 | 20 | −26.55889 | −0.231 | 0.0000 |
| VASP | r2scan+rvv10 (spin) | 500 | Sr1Se1 | 30.951 | 8 | −38.47748 |  | 0.0000 |
| VASP | r2scan+rvv10 | 600 | Sr1Se1 | 30.488 | 8 | −38.48021 | −0.004 | 0.0000 |
| VASP | r2scan+rvv10 | 600 | Sr1Se1 | 30.488 | 20 | −38.48820 | −0.051 | 0.0000 |
| VASP | r2scan+rvv10 (spin) | 500 | Cd2Se2 | 28.817 | 10 | −70.71082 |  | 0.0145 |
| VASP | r2scan+rvv10 | 600 | Cd2Se2 | 28.473 | 8 | −70.68607 | 0.001 | 0.0010 |
| VASP | r2scan+rvv10 | 600 | Cd2Se2 | 28.473 | 24 | −70.72804 | −0.090 | 0.0140 |
| VASP | r2scan+rvv10 (spin) | 500 | Li2Cd2 | 18.694 | 8 | −48.62604 |  | 0.0000 |
| VASP | r2scan+rvv10 | 600 | Li2Cd2 | 18.413 | 10 | −48.59906 | −0.004 | 0.0000 |
| VASP | r2scan+rvv10 (spin) | 500 | Li2Cd2 | 18.413 | 20 | −48.58553 |  | 0.0000 |
| VASP | r2scan+rvv10 | 500 | Li2Cd2 | 18.413 | 20 | −48.58490 |  | 0.0000 |
| VASP | r2scan+rvv10 | 600 | Li2Cd2 | 18.413 | 72 | −48.61948 | −0.465 | 0.0000 |
